# A pull to the peak of the stress for F1-1: Lu6GeAu

Its self-consistent runs, the preliminary ones and those for corrections included. Energies and band edges depend on the cutoff and k-points, and different programs and functionals share no zero
| Program | Functional | Cutoff (eV) | Cell | Å³/atom | k-points | Energy (eV) | Pressure (GPa) | Largest force (eV/Å) |
| --- | --- | --- | --- | --- | --- | --- | --- | --- |
| Our DFT code | r2scan+rvv10 | 500 | Lu24Au4Ge4 | 25.456 | 16 | −423646.01067 | −0.003 | 0.0066 |
| Our DFT code | r2scan+rvv10 | 500 | Lu24Au4Ge4 | 25.456 | 30 | −423646.00811 | −0.001 | 0.0124 |
| Our DFT code | r2scan+rvv10 | 500 | Lu24Au4Ge4 | 25.567 | 24 | −423645.98820 | −0.315 | 0.0006 |
| Our DFT code | r2scan+rvv10 | 500 | Lu24Au4Ge4 | 25.828 | 24 | −423645.96127 | −0.930 | 0.0010 |
| Our DFT code | r2scan+rvv10 | 500 | Lu24Au4Ge4 | 25.819 | 24 | −423645.96243 | −0.891 | 0.0009 |
| Our DFT code | r2scan+rvv10 | 500 | Lu24Au4Ge4 | 25.554 | 24 | −423645.98842 | −0.288 | 0.0011 |
| Our DFT code | r2scan+rvv10 | 500 | Lu24Au4Ge4 | 25.830 | 24 | −423645.67400 | −1.030 | 0.0016 |
| Our DFT code | r2scan+rvv10 | 500 | Lu24Au4Ge4 | 25.869 | 24 | −423645.67412 | −1.115 | 0.0006 |
| Our DFT code | r2scan+rvv10 | 500 | Lu24Au4Ge4 | 26.255 | 24 | −423644.73610 | −1.935 | 0.0025 |
| Our DFT code | r2scan+rvv10 | 500 | Lu24Au4Ge4 | 26.300 | 24 | −423644.73683 | −2.035 | 0.0056 |
| Our DFT code | r2scan+rvv10 | 500 | Lu24Au4Ge4 | 26.695 | 24 | −423643.36864 | −2.683 | 0.0091 |
| Our DFT code | r2scan+rvv10 | 500 | Lu24Au4Ge4 | 26.668 | 24 | −423643.37204 | −2.642 | 0.0029 |
| Our DFT code | r2scan+rvv10 | 500 | Lu24Au4Ge4 | 26.996 | 24 | −423642.02064 | −3.657 | 0.0058 |
| Our DFT code | r2scan+rvv10 | 500 | Lu24Au4Ge4 | 26.310 | 24 | −423642.34523 | −2.828 | 0.0078 |
| Our DFT code | r2scan+rvv10 | 500 | Lu24Au4Ge4 | 24.980 | 24 | −423642.52283 | −0.461 | 0.0084 |
| Our DFT code | r2scan+rvv10 | 500 | Lu24Au4Ge4 | 25.135 | 24 | −423642.57988 | −0.843 | 0.0041 |
| Our DFT code | r2scan+rvv10 | 500 | Lu24Au4Ge4 | 25.048 | 24 | −423642.58154 | −0.665 | 0.0075 |
| Our DFT code | r2scan+rvv10 | 500 | Lu24Au4Ge4 | 25.063 | 24 | −423642.58150 | −0.705 | 0.0099 |
| Our DFT code | r2scan+rvv10 | 500 | Lu24Au4Ge4 | 25.057 | 24 | −423642.58154 | −0.689 | 0.0090 |
| Our DFT code | r2scan+rvv10 | 500 | Lu24Au4Ge4 | 26.489 | 24 | −423644.09386 | −2.354 | 0.0101 |
| Our DFT code | r2scan+rvv10 | 500 | Lu24Au4Ge4 | 26.837 | 24 | −423642.62885 | −2.957 | 0.0049 |
| Our DFT code | r2scan+rvv10 | 500 | Lu24Au4Ge4 | 26.527 | 24 | −423642.72856 | −2.774 | 0.0023 |
| Our DFT code | r2scan+rvv10 | 500 | Lu24Au4Ge4 | 25.859 | 24 | −423643.24778 | −0.949 | 0.0027 |
| Our DFT code | r2scan+rvv10 | 500 | Lu24Au4Ge4 | 25.964 | 24 | −423643.24791 | −1.133 | 0.0083 |
| Our DFT code | r2scan+rvv10 | 500 | Lu24Au4Ge4 | 25.911 | 24 | −423643.24874 | −1.045 | 0.0015 |
| Our DFT code | r2scan+rvv10 | 500 | Lu24Au4Ge4 | 26.580 | 24 | −423643.74032 | −2.503 | 0.0088 |
| Our DFT code | r2scan+rvv10 | 500 | Lu24Au4Ge4 | 26.754 | 24 | −423642.99455 | −2.768 | 0.0074 |
| Our DFT code | r2scan+rvv10 | 500 | Lu24Au4Ge4 | 26.672 | 24 | −423643.00451 | −2.679 | 0.0072 |
| Our DFT code | r2scan+rvv10 | 500 | Lu24Au4Ge4 | 26.258 | 24 | −423643.05286 | −2.433 | 0.0056 |
| Our DFT code | r2scan+rvv10 | 500 | Lu24Au4Ge4 | 26.307 | 24 | −423643.05746 | −2.377 | 0.0080 |
| Our DFT code | r2scan+rvv10 | 500 | Lu24Au4Ge4 | 26.196 | 24 | −423643.06129 | −2.236 | 0.0069 |
